# The study of self-trapping for F1-1: K3AgSe2O6

Its other runs
| Program | Run | Functional | Cutoff or basis | Atoms | k-mesh | Energy (eV) | Levels round the gap (eV) |
| --- | --- | --- | --- | --- | --- | --- | --- |
| VASP | supercell | pbesol | 300 eV | 96 | one point | −480.52574 | 0.312 0.329 3.384 3.478 |
| VASP | supercell | r2scan+rvv10 | 420 eV | 96 | one point | −937.96944 | −0.109 −0.089 3.428 3.511 |
| VASP | neutral supercell distorted for a carrier | pbesol | 300 eV | 96 | one point | −479.45641 | 0.395 2.136 3.340 3.400 |
| VASP | neutral supercell distorted for a carrier | pbesol | 300 eV | 96 | one point | −479.84151 | 0.506 1.495 3.344 3.407 |
| VASP | neutral supercell distorted for a carrier | pbesol | 300 eV | 96 | one point | −479.88549 | 0.478 1.443 3.350 3.417 |
| VASP | neutral supercell distorted for a carrier | pbesol | 300 eV | 96 | one point | −479.88270 | 0.472 1.447 3.344 3.411 |
| VASP | neutral supercell distorted for a carrier | pbesol | 300 eV | 96 | one point | −479.48019 | 0.438 2.104 3.338 3.399 |
| VASP | neutral supercell distorted for a carrier | pbesol | 300 eV | 96 | one point | −479.40873 | 0.431 2.182 3.339 3.399 |
| VASP | neutral supercell distorted for a carrier | pbesol | 300 eV | 96 | one point | −479.87330 | 0.479 1.455 3.345 3.413 |
| VASP | neutral supercell distorted for a carrier | r2scan+rvv10 | 420 eV | 96 | one point | −936.80248 | 0.185 1.895 3.376 3.418 |
| VASP | supercell | pbesol | 300 eV | 96 | one point | −480.52225 | 0.313 0.331 3.382 3.478 |
| VASP | neutral supercell distorted for a carrier | pbesol | 300 eV | 96 | one point | −479.83895 | 0.869 0.929 3.384 3.466 |
| VASP | neutral supercell distorted for a carrier | pbesol | 300 eV | 96 | one point | −479.86158 | 0.836 0.893 3.393 3.417 |
| VASP | neutral supercell distorted for a carrier | pbesol | 300 eV | 96 | one point | −479.84081 | 0.784 0.957 3.368 3.442 |
| VASP | neutral supercell distorted for a carrier | pbesol | 300 eV | 96 | one point | −479.87348 | 0.815 0.867 3.378 3.418 |
| VASP | neutral supercell distorted for a carrier | pbesol | 300 eV | 96 | one point | −480.01184 | 0.905 0.977 3.373 3.454 |
| VASP | neutral supercell distorted for a carrier | pbesol | 300 eV | 96 | one point | −480.08638 | 0.824 0.892 3.360 3.418 |
| VASP | neutral supercell distorted for a carrier | pbesol | 300 eV | 96 | one point | −479.99770 | 0.795 1.051 3.353 3.431 |
| VASP | neutral supercell distorted for a carrier | pbesol | 300 eV | 96 | one point | −480.08046 | 0.823 0.926 3.353 3.411 |
| VASP | neutral supercell distorted for a carrier | r2scan+rvv10 | 420 eV | 96 | one point | −937.42150 | 0.417 0.697 3.405 3.457 |
